# Carrier masses: Ba2Ge3Br16, polymorph S7

The nominal charges in Ba2Ge3Br16 are Ba +2, Ge +4 and Br -1.

Band edges (VASP, r²SCAN without spin–orbit coupling; interpolated by BoltzTraP2)
| State | Share that it stands for at 300 K | k-points | Valence top (eV) | Conduction bottom (eV) | Gap (eV) | Fit's miss at held-out points (meV) |
| --- | --- | --- | --- | --- | --- | --- |
| S7 | 1.00 | 76 | −0.782 | 1.916 | 2.698 | 0.9 |

Effective masses at 300 K and a net doping of 10¹⁷ per cm³, in mₑ (BoltzTraP2; the conductivity mass is the harmonic mean of three perpendicular axes; k and [u v w], a lattice direction within 8°, refer to the cell that was run, which may be oblique and unlike the conventional one, and directions in round brackets are Cartesian in its frame; ± is the largest change with a tenth of the k-points left out)
| State | Carriers | Edge's character in the run that relaxed the cell | Edge at k | Valleys there, with spin | Band's width (eV) | Conductivity mass | Lightest | Heaviest | Density-of-states mass |
| --- | --- | --- | --- | --- | --- | --- | --- | --- | --- |
| S7 | holes | Br p 98% | (0.333, 0.333, −0.25), in a valley that is flat to 4 meV as far as (0.5, 0.5, 0) | 2 | 0.05 | 23.6 ± 0.6 | 14 along [2 1 0] | over 30 along [−1 1 2] | 9.1 |
| S7 | electrons | Br p 55%, Ge s 33% | (0, 0, 0) | 2 | 0.12 | 4.49 ± 0.08 | 2.9 along (−0.65, 0.75, 0.15) | 7.2 along [0 0 1] | 2.2 |

The undoped crystal, with the gap for atoms at rest widened by 2.16 eV, as the dielectric-dependent hybrid of r²SCAN widens it
| State | T (K) | Gap (eV) | N_c (per cm³) | N_v (per cm³) | Carriers of each kind (per cm³) |
| --- | --- | --- | --- | --- | --- |
| S7 | 300 | 4.86 | 8.2×10¹⁹ | 6.9×10²⁰ | 3.6×10⁻²¹ |
| S7 | 600 | 4.86 | 3.7×10²⁰ | 1.3×10²¹ | 2.7 |
| S7 | 900 | 4.86 | 7.4×10²⁰ | 1.8×10²¹ | 2.9×10⁷ |

No mobility from the Boltzmann equation
For holes: The holes' conductivity mass is over 3 electron masses, so they would go only about an atomic spacing between collisions, and band transport doesn't describe them.
For electrons: The electrons' conductivity mass is over 3 electron masses, so they would go only about an atomic spacing between collisions, and band transport doesn't describe them.

Wall time and hardware
VASP, r²SCAN, the density and the bands at 76 k-points, with their fit; 42 atoms; 3593 s on 60 CPUs (Intel Xeon)
BoltzTraP2, four fits of the bands with their transport sums; 42 atoms; 20 s on 4 CPUs (AMD EPYC)
BoltzTraP2, one fit with the sums for the Hall factor; 42 atoms; 12 s on 16 CPUs (Intel Xeon)
